# A molecule's splitting by DFT for S1: LuGa2W3

Its self-consistent runs, the preliminary ones and those for corrections included. Energies and band edges depend on the cutoff and k-points, and different programs and functionals share no zero. A gap that is reported also takes in k-points off these meshes
| Program | Functional | Cutoff (eV) | Cell | Å³/atom | k-points | Energy (eV) | Band edges on its mesh (eV) | Pressure (GPa) | Largest force (eV/Å) |
| --- | --- | --- | --- | --- | --- | --- | --- | --- | --- |
| Our DFT code | r2scan | 500 | Lu4W12Ga8 | 17.092 | 10 | −214070.13320 |  | 1.721 | 0.1202 |
| Our DFT code | r2scan | 500 | Lu4W12Ga8 | 17.250 | 33 | −214070.21908 |  | −0.003 | 0.0020 |
| Our DFT code | r2scan | 500 | Lu4W12Ga8 | 17.250 | 72 | −214070.20677 |  | −0.009 | 0.0492 |
| Our DFT code | r2scan | 500 | Lu8W24Ga16 | 42.680 | 10 | −428112.65695 |  | −1.664 | 0.0175 |
| Our DFT code | r2scan | 500 | O1C1 | 975.000 | 1 | −818.32681 | −9.3631 −1.5575 | 0.000 | 0.0030 |
| Our DFT code | r2scan | 500 | Lu8W24Ga16C1O1 | 40.973 | 6 | −428933.66945 |  | −1.766 | 0.6520 |
| Our DFT code | r2scan | 500 | Lu8W24Ga16 | 42.680 | 6 | −428112.64399 |  | −1.665 | 0.0418 |
| Our DFT code | r2scan | 500 | Lu8W24Ga16C1O1 | 40.973 | 6 | −428933.70835 |  | −1.721 | 0.2913 |
| Our DFT code | r2scan | 500 | Lu8W24Ga16C1O1 | 40.973 | 6 | −428933.73111 |  | −1.769 | 0.2425 |
| Our DFT code | r2scan | 500 | Lu8W24Ga16C1O1 | 40.973 | 6 | −428933.74095 |  | −1.752 | 0.2769 |
| Our DFT code | r2scan | 500 | Lu8W24Ga16C1O1 | 40.973 | 6 | −428933.74218 |  | −1.747 | 0.2679 |
| Our DFT code | r2scan | 500 | Lu8W24Ga16C1O1 | 40.973 | 6 | −428933.90498 |  | −1.692 | 1.6056 |
| Our DFT code | r2scan | 500 | Lu8W24Ga16C1O1 | 40.973 | 6 | −428930.99954 |  | −1.699 | 1.0489 |
| Our DFT code | r2scan | 500 | Lu8W24Ga16C1O1 | 40.973 | 6 | −428931.01970 |  | −1.697 | 0.0615 |
| Our DFT code | r2scan | 500 | Lu8W24Ga16C1O1 | 40.973 | 6 | −428931.22615 |  | −1.898 | 0.7858 |
| Our DFT code | r2scan | 500 | Lu8W24Ga16C1O1 | 40.973 | 6 | −428932.15902 |  | −2.327 | 1.6390 |
| Our DFT code | r2scan | 500 | Lu8W24Ga16C1O1 | 40.973 | 6 | −428933.02434 |  | −1.890 | 0.8130 |
| Our DFT code | r2scan | 500 | Lu8W24Ga16C1O1 | 40.973 | 6 | −428933.26949 |  | −1.736 | 0.5096 |
| Our DFT code | r2scan | 500 | Lu8W24Ga16C1O1 | 40.973 | 6 | −428933.44394 |  | −1.690 | 0.3290 |
| Our DFT code | r2scan | 500 | Lu8W24Ga16C1O1 | 40.973 | 6 | −428933.68733 |  | −1.791 | 0.4975 |
| Our DFT code | r2scan | 500 | Lu8W24Ga16C1O1 | 40.973 | 6 | −428934.13294 |  | −1.602 | 0.3820 |
| Our DFT code | r2scan | 500 | Lu8W24Ga16C1O1 | 40.973 | 6 | −428934.03788 |  | −1.615 | 0.3220 |
| Our DFT code | r2scan | 500 | Lu8W24Ga16C1O1 | 40.973 | 6 | −428933.85140 |  | −1.636 | 0.3200 |
| Our DFT code | r2scan | 500 | Lu8W24Ga16C1O1 | 40.973 | 6 | −428933.67057 |  | −1.656 | 0.4234 |
| Our DFT code | r2scan | 500 | Lu8W24Ga16C1O1 | 40.973 | 6 | −428933.82767 |  | −1.771 | 0.5979 |
| Our DFT code | r2scan | 500 | Lu8W24Ga16C1O1 | 40.973 | 6 | −428933.88776 |  | −1.772 | 0.8221 |
| Our DFT code | r2scan | 500 | Lu8W24Ga16C1O1 | 40.973 | 6 | −428934.16855 |  | −1.539 | 0.4316 |
| Our DFT code | r2scan | 500 | Lu8W24Ga16C1O1 | 40.973 | 6 | −428933.90167 |  | −1.674 | 0.7452 |
| Our DFT code | r2scan | 500 | Lu8W24Ga16C1O1 | 40.973 | 6 | −428934.20441 |  | −1.533 | 0.2177 |
| Our DFT code | r2scan | 500 | Lu8W24Ga16C1O1 | 40.973 | 6 | −428936.18077 |  | −1.424 | 0.4172 |
| Our DFT code | r2scan | 500 | Lu8W24Ga16C1O1 | 40.973 | 11 | −428933.75654 |  | −1.746 | 0.2474 |
| Our DFT code | r2scan | 500 | Lu8W24Ga16 | 42.680 | 11 | −428112.64571 |  | −1.665 | 0.0238 |
| Our DFT code | r2scan | 500 | Lu8W24Ga16C1O1 | 40.973 | 11 | −428934.20310 |  | −1.532 | 0.1977 |
| Our DFT code | r2scan | 500 | Lu8W24Ga16C1O1 | 40.973 | 11 | −428936.17739 |  | −1.421 | 0.3808 |
